# Thermal conductivity of the lattice: Ba4SnW3O14, polymorph S3

The nominal charges in Ba4SnW3O14 are Ba +2, Sn +2, W +6 and O -2.

Thermal conductivity of the lattice of polymorph S3, from three-phonon and isotope scattering in the learned potential (phono3py, relaxation times, with the terms between branches)
| T (K) | Mean over directions (W/(m K)) | Share from coherence between branches |
| --- | --- | --- |
| 100 | 3.75 | 5% |
| 200 | 2.06 | 19% |
| 300 | 1.62 | 30% |
| 600 | 1.23 | 53% |
| 900 | 1.10 | 64% |

At 300 K, in W/(m K)
| Mean | Error bar | Along a | Along b | Along c | Mean with 30 nm grains |
| --- | --- | --- | --- | --- | --- |
| 1.6 | ±2.0 | 1.22 | 1.61 | 2.06 | 1.13 |

Sources of the error bar of S3, added in quadrature
| Source | Arithmetic | Change (W/(m K)) |
| --- | --- | --- |
| Mesh, carried on to an endless one | (1.623 − 1.149)/(∛(90/48) − 1) | 2.033 |
| Range of the constants | 1.098 − 1.149 | −0.051 |

Diffusivity κ/C and effusivity √(κC) of S3, from the mean conductivity and the harmonic heat capacity
| T (K) | κ (W/(m K)) | C (MJ/(m³ K)) | Diffusivity (mm²/s) | Effusivity (W √s/(m² K)) |
| --- | --- | --- | --- | --- |
| 100 | 3.75 | 1.13 | 3.30 | 2060 |
| 300 | 1.62 | 2.15 | 0.754 | 1870 |
| 600 | 1.23 | 2.54 | 0.484 | 1760 |

The modes of S3 at 300 K, with medians weighted by the heat carried as particles
| Median frequency (THz) | Speed (km/s) | Lifetime (ps) | Mean free path (nm) |
| --- | --- | --- | --- |
| 0.9 | 3.02 | 7.2 | 23 |

Anharmonicity of S3
| T (K) | Width ÷ frequency, capped at 100%, mean by heat capacity | Heat capacity in overdamped modes | Anharmonic share of the rms force |
| --- | --- | --- | --- |
| 100 | 1.2% | 0.0% | 17% |
| 300 | 3.5% | 0.0% | 24% |
| 600 | 6.7% | 0.0% | 35% |

Limits and warnings
The bar is the mean's alone, and covers the mesh and the range of the third-order constants, but those constants weren't tested against DFT for S3. It doesn't cover the harmonic supercell's size, four-phonon scattering, the shift of frequencies with temperature or defects, which may matter more.
In S3 a coarser mesh changes the value at 300 K by −29%, so it isn't converged to better than that.
In S3 a single mode and its images carry 31% of the particle part, which a finer mesh may change.
With the force constants interpolated between the supercell's own wave vectors, S3 has imaginary modes down to 0.60i THz, which are left out of any sum that meets them. At q = (−1/6, 0, 1/6) in the conventional cell's reciprocal axes, interpolation gives 0.60i THz, and a supercell that holds that wave vector gives 0.41 THz. So that mode is an artefact of the interpolation. False softness tends to overstate the atoms' thermal motion, and makes other values that hang on the lowest modes less sure.
For Ba in S3 44% of the rms force isn't harmonic at 600 K, so that element's motion is rough from there.
No separate long-range electric term is added to the phonons, so the splitting of longitudinal from transverse optical modes is missing at Γ and rough near it.
The values are for a perfect crystal, and assume that the phase survives at each temperature.

Wall time and hardware
The test of anharmonicity, the third-order constants and phono3py's three runs, in the learned potential, for S3 (44 atoms in the cell): 772 s on one H100 and 20 CPU cores, both shared with up to five other calculations.


